# Phonons of Ho2ReH9 in DFT: Ho2Re3H18

Calculated with VASP (r²SCAN+rVV10) and phonopy.

## The displacements

| Run | Atom | Displacement (Å) | Energy above the undisplaced cell (meV) | Restoring force over displacement (eV/Å²) | Electronic steps |
| --- | --- | --- | --- | --- | --- |
| 1 | H 1 | −0.0082 −0.0101 −0.0152 | 0.41 | 2.430 | 9 |
| 2 | H 1 | 0.0082 −0.0101 0.0152 | 1.93 | 9.232 | 9 |
| 3 | H 1 | −0.0142 0.0078 0.0117 | 1.31 | 6.940 | 9 |
| 4 | H 5 | −0.0082 −0.0101 −0.0152 | 0.75 | 4.385 | 11 |
| 5 | H 5 | 0.0082 −0.0101 0.0152 | 0.93 | 3.799 | 9 |
| 6 | H 5 | −0.0142 0.0078 0.0117 | 2.23 | 10.739 | 9 |
| 7 | H 9 | −0.0082 −0.0101 −0.0152 | 1.04 | 4.403 | 9 |
| 8 | H 9 | 0.0082 −0.0101 0.0152 | 2.70 | 13.891 | 10 |
| 9 | H 9 | −0.0142 0.0078 0.0117 | 0.63 | 2.493 | 11 |
| 10 | H 13 | −0.0082 −0.0101 −0.0152 | 1.08 | 5.562 | 9 |
| 11 | H 13 | 0.0082 −0.0101 0.0152 | 0.74 | 3.081 | 10 |
| 12 | H 13 | −0.0142 0.0078 0.0117 | 0.77 | 3.652 | 9 |
| 13 | H 17 | −0.0082 −0.0101 −0.0152 | 1.58 | 8.563 | 10 |
| 14 | H 17 | 0.0082 −0.0101 0.0152 | 0.38 | 1.685 | 9 |
| 15 | H 17 | −0.0142 0.0078 0.0117 | 0.82 | 1.751 | 9 |
| 16 | H 21 | −0.0082 −0.0101 −0.0152 | 0.65 | 3.194 | 9 |
| 17 | H 21 | 0.0082 −0.0101 0.0152 | 0.92 | 4.973 | 9 |
| 18 | H 21 | −0.0142 0.0078 0.0117 | 1.09 | 4.966 | 9 |
| 19 | H 25 | −0.0082 −0.0101 −0.0152 | 0.67 | 3.714 | 9 |
| 20 | H 25 | 0.0082 −0.0101 0.0152 | 1.27 | 4.824 | 11 |
| 21 | H 25 | −0.0142 0.0078 0.0117 | 1.07 | 5.445 | 11 |
| 22 | H 33 | −0.0082 −0.0101 −0.0152 | 1.67 | 9.080 | 11 |
| 23 | H 33 | 0.0082 −0.0101 0.0152 | 1.47 | 6.273 | 9 |
| 24 | H 33 | −0.0142 0.0078 0.0117 | 1.33 | 5.853 | 11 |
| 25 | H 41 | −0.0082 −0.0101 −0.0152 | 0.67 | 3.065 | 9 |
| 26 | H 41 | 0.0082 −0.0101 0.0152 | 1.94 | 8.845 | 9 |
| 27 | H 41 | −0.0142 0.0078 0.0117 | 1.65 | 7.053 | 11 |
| 28 | Ho 73 | −0.0082 −0.0101 −0.0152 | 1.87 | 8.388 | 9 |
| 29 | Ho 73 | 0.0082 −0.0101 0.0152 | 2.10 | 9.928 | 11 |
| 30 | Ho 73 | −0.0142 0.0078 0.0117 | 1.98 | 9.223 | 11 |
| 31 | Ho 77 | −0.0082 −0.0101 −0.0152 | 2.55 | 11.095 | 11 |
| 32 | Ho 77 | 0.0082 −0.0101 0.0152 | 1.76 | 8.477 | 10 |
| 33 | Ho 77 | −0.0142 0.0078 0.0117 | 1.64 | 10.139 | 10 |
| 34 | Re 89 | −0.0082 −0.0101 −0.0152 | 8.15 | 38.474 | 9 |
| 35 | Re 89 | 0.0082 −0.0101 0.0152 | 9.10 | 45.733 | 11 |
| 36 | Re 89 | −0.0142 0.0078 0.0117 | 9.26 | 45.548 | 11 |
| 37 | H 1 | 0.0082 0.0101 0.0152 | 0.71 | 2.454 | 9 |
| 38 | H 1 | −0.0082 0.0101 −0.0152 | 1.83 | 8.854 | 9 |
| 39 | H 1 | 0.0142 −0.0078 −0.0117 | 1.63 | 7.054 | 9 |
| 40 | H 5 | 0.0082 0.0101 0.0152 | 1.15 | 4.393 | 9 |
| 41 | H 5 | −0.0082 0.0101 −0.0152 | 0.73 | 3.787 | 11 |
| 42 | H 5 | 0.0142 −0.0078 −0.0117 | 2.36 | 11.509 | 11 |
| 43 | H 9 | 0.0082 0.0101 0.0152 | 0.89 | 4.574 | 11 |
| 44 | H 9 | −0.0082 0.0101 −0.0152 | 3.24 | 15.111 | 9 |
| 45 | H 9 | 0.0142 −0.0078 −0.0117 | 0.51 | 2.515 | 9 |
| 46 | H 13 | 0.0082 0.0101 0.0152 | 1.28 | 5.478 | 9 |
| 47 | H 13 | −0.0082 0.0101 −0.0152 | 0.64 | 3.065 | 9 |
| 48 | H 13 | 0.0142 −0.0078 −0.0117 | 0.84 | 3.676 | 11 |
| 49 | H 17 | 0.0082 0.0101 0.0152 | 1.91 | 8.184 | 9 |
| 50 | H 17 | −0.0082 0.0101 −0.0152 | 0.42 | 1.582 | 9 |
| 51 | H 17 | 0.0142 −0.0078 −0.0117 | 0.05 | 1.871 | 9 |
| 52 | H 21 | 0.0082 0.0101 0.0152 | 0.78 | 3.220 | 9 |
| 53 | H 21 | −0.0082 0.0101 −0.0152 | 1.23 | 5.047 | 9 |
| 54 | H 21 | 0.0142 −0.0078 −0.0117 | 1.00 | 4.761 | 9 |
| 55 | H 25 | 0.0082 0.0101 0.0152 | 0.96 | 3.696 | 10 |
| 56 | H 25 | −0.0082 0.0101 −0.0152 | 0.75 | 4.564 | 9 |
| 57 | H 25 | 0.0142 −0.0078 −0.0117 | 1.22 | 5.306 | 9 |
| 58 | H 33 | 0.0082 0.0101 0.0152 | 2.02 | 8.648 | 9 |
| 59 | H 33 | −0.0082 0.0101 −0.0152 | 1.21 | 6.432 | 11 |
| 60 | H 33 | 0.0142 −0.0078 −0.0117 | 1.18 | 5.981 | 11 |
| 61 | H 41 | 0.0082 0.0101 0.0152 | 0.70 | 3.055 | 9 |
| 62 | H 41 | −0.0082 0.0101 −0.0152 | 1.82 | 9.229 | 11 |
| 63 | H 41 | 0.0142 −0.0078 −0.0117 | 1.29 | 6.943 | 9 |
| 64 | Ho 73 | 0.0082 0.0101 0.0152 | 1.60 | 8.244 | 11 |
| 65 | Ho 73 | −0.0082 0.0101 −0.0152 | 2.03 | 9.992 | 9 |
| 66 | Ho 73 | 0.0142 −0.0078 −0.0117 | 1.82 | 9.056 | 9 |
| 67 | Ho 77 | 0.0082 0.0101 0.0152 | 2.04 | 11.116 | 10 |
| 68 | Ho 77 | −0.0082 0.0101 −0.0152 | 1.82 | 8.699 | 9 |
| 69 | Ho 77 | 0.0142 −0.0078 −0.0117 | 2.58 | 10.245 | 10 |
| 70 | Re 89 | 0.0082 0.0101 0.0152 | 7.30 | 38.115 | 10 |
| 71 | Re 89 | −0.0082 0.0101 −0.0152 | 9.22 | 45.277 | 11 |
| 72 | Re 89 | 0.0142 −0.0078 −0.0117 | 9.14 | 45.798 | 9 |

## The run that the report quotes

```
DAV:   5    -0.124915801622E+04    0.85842E-02   -0.14115E-02  6740   0.401E-01    0.231E+00
DAV:   6    -0.124915452802E+04    0.34882E-02   -0.11209E-02  6520   0.252E-01    0.966E-01
DAV:   7    -0.124915452071E+04    0.73131E-05   -0.84322E-04  6870   0.102E-01    0.337E-01
DAV:   8    -0.124915442408E+04    0.96626E-04   -0.12811E-04  6720   0.340E-02    0.582E-01
DAV:   9    -0.124915441163E+04    0.12455E-04   -0.11813E-04  5820   0.269E-02    0.499E-02
DAV:  10    -0.124915440818E+04    0.34470E-05   -0.65741E-06  3490   0.132E-02    0.432E-02
DAV:  11    -0.124915440966E+04   -0.14780E-05   -0.22059E-06  3060   0.757E-03
   1 F= -.12491544E+04 E0= -.12491544E+04  d E =-.152281E-15
```

```
  FREE ENERGIE OF THE ION-ELECTRON SYSTEM (eV)
  ---------------------------------------------------
  free  energy   TOTEN  =     -1249.15440966 eV

  energy  without entropy=    -1249.15440966  energy(sigma->0) =    -1249.15440966
 POSITION                                       TOTAL-FORCE (eV/Angst)
 -----------------------------------------------------------------------------------
     -8.81433      0.00447      1.11460        -0.011337     -0.009029      0.001652
     -4.97581      0.00447      8.21447         0.078436     -0.135498      0.066121
     -2.58991      0.00447      1.12435        -0.013091     -0.005742      0.001300
     -2.58991     -4.72926      1.12435        -0.012749     -0.006457      0.001140
     -4.78741     -1.08658     10.00700        -0.016502     -0.032115      0.091947
     -8.62593     -1.08658      2.90714        -0.007789     -0.005488     -0.005257
     -2.40150     -5.82032      2.91688        -0.007977     -0.005234     -0.005460
     -2.40150     -1.08658      2.91688        -0.008346     -0.004941     -0.004887
     -3.31963     -2.36671      9.72346         0.104231     -0.175563      0.207705
     -7.15815     -2.36671      2.62360         0.006791     -0.005366      0.006577
     -0.93373     -7.10044      2.63334         0.006219     -0.005488      0.005448
     -0.93373     -2.36671      2.63334         0.006267     -0.005121      0.005312
     -6.92948     -0.01639      9.53710        -0.003572     -0.005613     -0.002813
    -10.76800     -0.01639      2.43723        -0.007650     -0.004044     -0.002435
     -4.54358     -4.75012      2.44697        -0.000760      0.000194     -0.001628
     -4.54358     -0.01639      2.44697        -0.005959     -0.003395     -0.001173
     -0.32194     -4.89017      1.82093         0.012866     -0.010197     -0.011814
     -4.16046     -4.89017     -5.27893         0.012058     -0.010846     -0.011833
     -6.54637     -4.89017      1.81119         0.032837     -0.021731      0.015960
     -6.54637     -0.15643      1.81119         0.011363     -0.011414     -0.011933
     -7.03265     -2.34935      9.56388        -0.001311     -0.007746      0.001845
     -7.03265      2.38438      9.56388        -0.000725     -0.011376      0.003705
     -0.80823     -2.34935      9.57363         0.007793     -0.013212      0.004911
     -4.64675     -2.34935      2.47376        -0.001146     -0.010372      0.003854
     -2.03832     -4.75384      6.23119        -0.009625      0.004611     -0.007421
     -5.87684     -4.75384     -0.86867        -0.012349      0.003568     -0.006441
     -8.26274     -4.75384      6.22145        -0.008614      0.004532     -0.008854
     -8.26274     -0.02011      6.22145        -0.010328      0.004203     -0.007472
     -2.73349     -2.38698      7.94906         0.077285     -0.069569      0.024646
     -6.57201     -2.38698      0.84919         0.010236      0.003674      0.006918
     -0.34759     -7.12071      0.85893         0.010048      0.005152      0.006935
     -0.34759     -2.38698      0.85893         0.009209      0.004761      0.007500
     -7.13528     -3.50623      7.36653        -0.003833     -0.003860     -0.008679
     -7.13528      1.22751      7.36653        -0.004899     -0.001973     -0.008129
     -0.91086     -3.50623      7.37627        -0.003280     -0.004145     -0.010248
     -4.74937     -3.50623      0.27641        -0.003318     -0.003784     -0.009523
     -1.47505     -1.13936     -0.28615         0.003475     -0.003736      0.009134
     -1.47505     -5.87310     -0.28615         0.003067     -0.004222      0.009309
     -7.69947     -1.13936     -0.29589         0.004093     -0.004085      0.008522
     -3.86096     -1.13936      6.80398         0.025416     -0.045090      0.172870
      0.38469     -4.87626      6.02955         0.007779      0.002956     -0.007909
     -3.45383     -4.87626     -1.07031         0.007689      0.003896     -0.008223
     -5.83973     -4.87626      6.01981         0.007138      0.003866     -0.007082
     -5.83973     -0.14253      6.01981         0.012654     -0.000084     -0.005437
     -5.15650     -2.50940      8.15070         0.012504     -0.000253      0.034279
     -8.99502     -2.50940      1.05083        -0.008329      0.001998      0.007118
     -2.77060     -7.24313      1.06057        -0.007470      0.003771      0.007883
     -2.77060     -2.50940      1.06057        -0.007623      0.002749      0.007547
     -3.82292     -3.45345     -2.92662         0.008587     -0.004854      0.005622
      0.01560     -3.45345      4.17324         0.008587     -0.004637      0.004773
     -6.20883      1.28029      4.16350         0.006528     -0.005771      0.008706
     -6.20883     -3.45345      4.16350         0.008427     -0.004582      0.005649
     -3.63452     -2.36239     -1.13409         0.012720     -0.007059     -0.001744
      0.20400     -2.36239      5.96578         0.013112     -0.006288     -0.001470
     -6.02042      2.37134      5.95604         0.012834     -0.006307     -0.000955
     -6.02042     -2.36239      5.95604         0.017353     -0.001844      0.001477
     -1.68085     -2.38326     -2.45671         0.004752     -0.002025      0.002903
     -1.68085     -7.11699     -2.45671         0.006380     -0.003634      0.001228
     -7.90527     -2.38326     -2.46646         0.009136     -0.009673      0.008731
     -4.06675     -2.38326      4.63341         0.006162     -0.002955      0.002934
     -5.29070     -4.73358     -2.64308        -0.005518     -0.005452     -0.005077
     -1.45218     -4.73358      4.45678        -0.006024     -0.005547     -0.005192
     -7.67660      0.00016      4.44704        -0.006091     -0.004809     -0.005628
     -7.67660     -4.73358      4.44704        -0.004646     -0.002109     -0.001110
     -1.57768     -4.71622     -2.48350        -0.002240     -0.013700      0.000018
      2.26084     -4.71622      4.61636         0.001049     -0.010814     -0.003891
     -3.96358      0.01751      4.60662         0.001781     -0.010999     -0.001114
     -3.96358     -4.71622      4.60662         0.003933     -0.008294     -0.001631
     -8.28839      2.21044      5.25945        -0.011130     -0.012199      0.010994
     -8.28839     -2.52330      5.25945        -0.013032     -0.010604      0.011339
     -5.90248     -2.52330     -1.83067        -0.012923     -0.010506      0.012036
     -2.06396     -2.52330      5.26919        -0.012993     -0.010325      0.011716
     -9.12616      1.23477      3.12891         0.007967     -0.006332      0.008812
     -5.28764      1.23477     10.22877         0.009718      0.011489      0.003275
     -2.90174      1.23477      3.13865         0.004814      0.011369     -0.003453
     -2.90174     -3.49897      3.13865         0.005737      0.006294     -0.002066
     -1.55026     -3.55960     -0.64264        -0.011682      0.012350      0.014062
      2.28826     -3.55960      6.45722        -0.012175      0.012805      0.015036
     -3.93616      1.17413      6.44748        -0.014892      0.018792      0.006390
     -3.93616     -3.55960      6.44748        -0.008100      0.014252      0.024098
     -7.06007     -1.19274      7.72302         0.013800      0.011776     -0.007884
    -10.89859     -1.19274      0.62316         0.011510      0.014126     -0.015633
     -4.67417     -5.92647      0.63290         0.015253      0.002552      0.001854
     -4.67417     -1.19274      0.63290         0.011386      0.015009     -0.014415
      0.51583     -5.86584      3.95148        -0.009219      0.007902      0.003355
     -3.32269     -5.86584     -3.14839        -0.006817      0.008894      0.001727
     -5.70859     -5.86584      3.94173        -0.008388      0.005381     -0.000394
     -5.70859     -1.13210      3.94173        -0.010379      0.009510     -0.001288
     -3.92245     -1.34703      8.54581        -0.330830      0.515833     -0.676236
     -7.76917     -1.33691      1.43077         0.018957     -0.000085      0.004049
     -1.54475     -6.07065      1.44051         0.026820      0.016297      0.004131
     -1.54475     -1.33691      1.44051         0.019068      0.016024      0.005895
     -4.67968     -3.70378     -1.45025        -0.022693      0.015771     -0.002711
     -0.84116     -3.70378      5.64961        -0.018541      0.014846     -0.004460
     -7.06558      1.02996      5.63987        -0.010354      0.006741      0.007154
     -7.06558     -3.70378      5.63987        -0.018571      0.020250      0.002901
 -----------------------------------------------------------------------------------
    total drift:                               -0.001043      0.000957     -0.000053
```

## Frequencies at the wave vectors that the supercell holds, in THz

(0.000, 0.500, 0.500): 1.81 1.90 1.96 2.24 2.36 2.38 2.70 2.96 3.09 3.14 3.51 3.58 3.72 3.77 4.16 4.32 4.71 5.38 11.16 11.46 15.22 15.87 16.22 16.72 17.03 17.58 17.60 18.38 20.40 20.44 23.10 23.13 24.53 24.55 24.97 25.27 25.99 26.03 26.42 26.59 27.45 27.56 28.96 29.29 30.13 30.14 30.33 31.68 32.06 32.53 32.96 33.16 33.22 34.45 34.91 36.38 39.21 39.34 51.65 51.67 52.85 53.07 55.26 55.35 56.11 56.29 57.88 57.92 59.55 59.65 60.33 60.38

(0.500, 0.000, 0.500): 2.04 2.04 2.31 2.31 2.92 2.92 2.98 2.98 3.15 3.15 3.46 3.46 4.00 4.00 4.40 4.40 4.62 4.62 11.40 11.40 16.16 16.16 17.12 17.12 17.36 17.36 20.59 20.59 22.81 22.81 23.36 23.36 23.61 23.61 24.82 24.82 25.45 25.45 25.99 25.99 27.55 27.55 28.91 28.91 30.26 30.26 30.94 30.94 32.70 32.70 33.27 33.27 34.22 34.22 36.06 36.06 38.25 38.25 51.50 51.50 52.56 52.56 55.28 55.28 56.03 56.03 58.04 58.04 59.62 59.62 60.34 60.34

(0.500, 0.500, 0.000): 2.10 2.10 2.22 2.22 2.62 2.62 2.79 2.79 3.32 3.32 3.82 3.82 4.20 4.20 4.53 4.53 4.86 4.86 11.38 11.38 16.24 16.24 17.31 17.31 17.60 17.60 20.60 20.60 22.03 22.03 23.38 23.38 23.95 23.95 24.83 24.83 25.53 25.53 25.92 25.92 27.59 27.59 28.99 28.99 30.23 30.23 30.75 30.75 32.87 32.87 33.33 33.33 34.17 34.17 35.92 35.92 38.17 38.17 51.60 51.60 52.58 52.58 55.33 55.33 56.04 56.04 57.99 57.99 59.62 59.62 60.31 60.31

Further known sources of error: the phonons' missing dipole–dipole term.
